# Tests for magnetic moments: MnSnN6O18

The nominal charges in MnSnN6O18 are Mn +4, Sn +2, N +5 and O -2.

Our DFT code, spin-polarised r²SCAN+U with U in eV of Mn 3.35, polymorph S2, seeded moments: free atoms (some lines and columns)
Crystal: 26 atoms, lattice volume = 335.772 Å³
Starting moments: Σ|m| = 3 μB on 1 of 26 sites
SCF iter   1: F=-22122.782974 eV  dr2=3.94e2  M=0.522 μB ∫|m|=0.624 μB
SCF iter   2: F=-22436.705563 eV  dr2=2.91e1  M=5.000 μB ∫|m|=5.005 μB
SCF iter   7: F=-22452.214181 eV  dr2=1.50e-2  M=5.000 μB ∫|m|=5.018 μB
SCF iter  12: F=-22452.216972 eV  dr2=6.44e-6  M=5.000 μB ∫|m|=5.020 μB
SCF converged after 12 iterations
Magnetization: 5.0000 μB (86.0000 up, 81.0000 down)
Absolute magnetization: 5.0208 μB (∫|ρ↑−ρ↓|, with the PAW one-centre terms)
E sigma→0 (E₀):  -22452.216972 eV

Our DFT code, spin-polarised r²SCAN+U with U in eV of Mn 3.35, polymorph S2, seeded moments: nominal charges (some lines and columns)
Crystal: 26 atoms, lattice volume = 335.772 Å³
Starting moments: Σ|m| = 2.85 μB on 1 of 26 sites
SCF iter   1: dr2=3.91e2  M=0.569 μB ∫|m|=0.738 μB
SCF iter   2: dr2=7.42e1  M=3.000 μB ∫|m|=3.100 μB
SCF iter   9: dr2=3.00e-3  M=5.000 μB ∫|m|=5.032 μB
SCF iter  16: F=-22452.216972 eV  dr2=9.89e-6  M=5.000 μB ∫|m|=5.020 μB
SCF converged after 16 iterations
Magnetization: 5.0000 μB (86.0000 up, 81.0000 down)
Absolute magnetization: 5.0208 μB (∫|ρ↑−ρ↓|, with the PAW one-centre terms)
E sigma→0 (E₀):  -22452.216972 eV

Our DFT code, spin-polarised r²SCAN+U with U in eV of Mn 3.35, polymorph S2, seeded moments: last state (some lines and columns)
Crystal: 26 atoms, lattice volume = 335.772 Å³
Starting moments: Σ|m| = 4.78 μB on 1 of 26 sites
SCF iter   1: dr2=3.53e2  M=1.034 μB ∫|m|=1.404 μB
SCF iter   2: dr2=2.72e1  M=5.000 μB ∫|m|=5.008 μB
SCF iter   7: dr2=1.14e-2  M=5.000 μB ∫|m|=5.020 μB
SCF iter  13: F=-22452.216973 eV  dr2=4.01e-6  M=5.000 μB ∫|m|=5.020 μB
SCF converged after 13 iterations
Magnetization: 5.0000 μB (86.0000 up, 81.0000 down)
Absolute magnetization: 5.0208 μB (∫|ρ↑−ρ↓|, with the PAW one-centre terms)
E sigma→0 (E₀):  -22452.216973 eV

Our DFT code, spin-polarised r²SCAN+U with U in eV of Mn 4.0, polymorph F1 (state F1-1), seeded moments: free atoms (some lines and columns)
Crystal: 26 atoms, lattice volume = 293.491 Å³
Starting moments: Σ|m| = 3 μB on 1 of 26 sites
SCF iter   1: F=-22101.232832 eV  dr2=4.19e2  M=0.086 μB ∫|m|=0.217 μB
SCF iter   2: F=-22210.263037 eV  dr2=2.91e2  M=0.662 μB ∫|m|=0.824 μB
SCF iter   9: F=-22451.888462 eV  dr2=2.53e-2  M=5.000 μB ∫|m|=5.063 μB
SCF iter  17: F=-22451.899904 eV  dr2=1.02e-5  M=5.000 μB ∫|m|=5.056 μB
SCF converged after 17 iterations
Magnetization: 5.0000 μB (86.0000 up, 81.0000 down)
Absolute magnetization: 5.0594 μB (∫|ρ↑−ρ↓|, with the PAW one-centre terms)
E sigma→0 (E₀):  -22451.899904 eV

Our DFT code, spin-polarised r²SCAN+U with U in eV of Mn 4.0, polymorph F1 (state F1-1), seeded moments: nominal charges (some lines and columns)
Crystal: 26 atoms, lattice volume = 293.491 Å³
Starting moments: Σ|m| = 2.85 μB on 1 of 26 sites
SCF iter   1: dr2=4.18e2  M=0.106 μB ∫|m|=0.288 μB
SCF iter   2: dr2=2.99e2  M=0.263 μB ∫|m|=0.427 μB
SCF iter  11: F=-22451.834963 eV  dr2=4.57e-2  M=5.000 μB ∫|m|=5.094 μB
SCF iter  21: F=-22451.899905 eV  dr2=1.17e-5  M=5.000 μB ∫|m|=5.056 μB
SCF converged after 21 iterations
Magnetization: 5.0000 μB (86.0000 up, 81.0000 down)
Absolute magnetization: 5.0595 μB (∫|ρ↑−ρ↓|, with the PAW one-centre terms)
E sigma→0 (E₀):  -22451.899905 eV

Our DFT code, spin-polarised r²SCAN+U with U in eV of Mn 4.0, polymorph F1 (state F1-1), seeded moments: last state (some lines and columns)
Crystal: 26 atoms, lattice volume = 293.491 Å³
Starting moments: Σ|m| = 4.76 μB on 1 of 26 sites
SCF iter   1: dr2=4.00e2  M=0.432 μB ∫|m|=0.673 μB
SCF iter   2: dr2=2.76e1  M=5.000 μB ∫|m|=5.004 μB
SCF iter   7: dr2=1.34e-2  M=5.000 μB ∫|m|=5.053 μB
SCF iter  12: F=-22451.899907 eV  dr2=5.93e-6  M=5.000 μB ∫|m|=5.056 μB
SCF converged after 12 iterations
Magnetization: 5.0000 μB (86.0000 up, 81.0000 down)
Absolute magnetization: 5.0594 μB (∫|ρ↑−ρ↓|, with the PAW one-centre terms)
E sigma→0 (E₀):  -22451.899907 eV

Our DFT code, spin-polarised r²SCAN+U with U in eV of Mn 3.79, polymorph F2 (state F2-2), seeded moments: free atoms (some lines and columns)
Crystal: 52 atoms, lattice volume = 674.006 Å³
Starting moments: Σ|m| = 6 μB on 2 of 52 sites
SCF iter   1: F=-44236.463539 eV  dr2=7.98e2  M=0.568 μB ∫|m|=0.770 μB
SCF iter   2: F=-44872.891723 eV  dr2=5.84e1  M=10.000 μB ∫|m|=10.014 μB
SCF iter   7: F=-44904.238164 eV  dr2=3.09e-2  M=10.000 μB ∫|m|=10.072 μB
SCF iter  13: F=-44904.244403 eV  dr2=4.49e-6  M=10.000 μB ∫|m|=10.078 μB
SCF converged after 13 iterations
Magnetization: 10.0000 μB (172.0000 up, 162.0000 down)
Absolute magnetization: 10.0808 μB (∫|ρ↑−ρ↓|, with the PAW one-centre terms)
E sigma→0 (E₀):  -44904.244403 eV

Our DFT code, spin-polarised r²SCAN+U with U in eV of Mn 3.79, polymorph F2 (state F2-2), seeded moments: nominal charges (some lines and columns)
Crystal: 52 atoms, lattice volume = 674.006 Å³
Starting moments: Σ|m| = 5.7 μB on 2 of 52 sites
SCF iter   1: dr2=7.93e2  M=0.647 μB ∫|m|=0.964 μB
SCF iter   2: dr2=1.53e2  M=6.002 μB ∫|m|=6.299 μB
SCF iter   9: dr2=6.38e-3  M=10.000 μB ∫|m|=10.143 μB
SCF iter  17: F=-44904.244393 eV  dr2=3.07e-5  M=10.000 μB ∫|m|=10.078 μB
SCF converged after 17 iterations
Magnetization: 10.0000 μB (172.0000 up, 162.0000 down)
Absolute magnetization: 10.0802 μB (∫|ρ↑−ρ↓|, with the PAW one-centre terms)
E sigma→0 (E₀):  -44904.244393 eV

Our DFT code, spin-polarised r²SCAN+U with U in eV of Mn 3.79, polymorph F2 (state F2-2), seeded moments: last state (some lines and columns)
Crystal: 52 atoms, lattice volume = 674.006 Å³
Starting moments: Σ|m| = 9.54 μB on 2 of 52 sites
SCF iter   1: dr2=7.17e2  M=1.624 μB ∫|m|=2.362 μB
SCF iter   2: dr2=5.42e1  M=10.000 μB ∫|m|=10.019 μB
SCF iter   7: dr2=2.29e-2  M=10.000 μB ∫|m|=10.074 μB
SCF iter  13: F=-44904.244403 eV  dr2=7.00e-6  M=10.000 μB ∫|m|=10.078 μB
SCF converged after 13 iterations
Magnetization: 10.0000 μB (172.0000 up, 162.0000 down)
Absolute magnetization: 10.0807 μB (∫|ρ↑−ρ↓|, with the PAW one-centre terms)
E sigma→0 (E₀):  -44904.244403 eV

Our DFT code, spin-polarised r²SCAN+U with U in eV of Mn 3.38, polymorph S10, seeded moments: free atoms (some lines and columns)
Crystal: 26 atoms, lattice volume = 322.854 Å³
Starting moments: Σ|m| = 3 μB on 1 of 26 sites
SCF iter   1: F=-22126.376350 eV  dr2=3.90e2  M=0.287 μB ∫|m|=0.355 μB
SCF iter   2: F=-22436.927674 eV  dr2=2.84e1  M=5.000 μB ∫|m|=5.003 μB
SCF iter   7: F=-22452.060550 eV  dr2=1.50e-2  M=5.000 μB ∫|m|=5.022 μB
SCF iter  12: F=-22452.063721 eV  dr2=8.50e-6  M=5.000 μB ∫|m|=5.025 μB
SCF converged after 12 iterations
Magnetization: 5.0000 μB (86.0000 up, 81.0000 down)
Absolute magnetization: 5.0255 μB (∫|ρ↑−ρ↓|, with the PAW one-centre terms)
E sigma→0 (E₀):  -22452.063721 eV

Our DFT code, spin-polarised r²SCAN+U with U in eV of Mn 3.38, polymorph S10, seeded moments: nominal charges (some lines and columns)
Crystal: 26 atoms, lattice volume = 322.854 Å³
Starting moments: Σ|m| = 2.85 μB on 1 of 26 sites
SCF iter   1: dr2=3.89e2  M=0.324 μB ∫|m|=0.447 μB
SCF iter   2: dr2=7.38e1  M=3.000 μB ∫|m|=3.100 μB
SCF iter   9: dr2=3.04e-3  M=5.000 μB ∫|m|=5.041 μB
SCF iter  16: F=-22452.063720 eV  dr2=1.31e-5  M=5.000 μB ∫|m|=5.025 μB
SCF converged after 16 iterations
Magnetization: 5.0000 μB (86.0000 up, 81.0000 down)
Absolute magnetization: 5.0255 μB (∫|ρ↑−ρ↓|, with the PAW one-centre terms)
E sigma→0 (E₀):  -22452.063720 eV

Our DFT code, spin-polarised r²SCAN+U with U in eV of Mn 3.38, polymorph S10, seeded moments: last state (some lines and columns)
Crystal: 26 atoms, lattice volume = 322.854 Å³
Starting moments: Σ|m| = 4.78 μB on 1 of 26 sites
SCF iter   1: dr2=3.65e2  M=0.783 μB ∫|m|=1.006 μB
SCF iter   2: dr2=2.71e1  M=5.000 μB ∫|m|=5.004 μB
SCF iter   7: dr2=1.17e-2  M=5.000 μB ∫|m|=5.024 μB
SCF iter  13: F=-22452.063722 eV  dr2=4.46e-6  M=5.000 μB ∫|m|=5.025 μB
SCF converged after 13 iterations
Magnetization: 5.0000 μB (86.0000 up, 81.0000 down)
Absolute magnetization: 5.0255 μB (∫|ρ↑−ρ↓|, with the PAW one-centre terms)
E sigma→0 (E₀):  -22452.063722 eV

Our DFT code, spin-polarised r²SCAN+U with U in eV of Mn 3.08, polymorph S44, seeded moments: free atoms (some lines and columns)
Crystal: 26 atoms, lattice volume = 332.805 Å³
Starting moments: Σ|m| = 3 μB on 1 of 26 sites
SCF iter   1: F=-22093.726869 eV  dr2=4.25e2  M=0.161 μB ∫|m|=0.276 μB
SCF iter   2: F=-22435.688555 eV  dr2=3.06e1  M=5.000 μB ∫|m|=5.002 μB
SCF iter   7: F=-22452.117667 eV  dr2=1.83e-2  M=5.000 μB ∫|m|=5.015 μB
SCF iter  12: F=-22452.122099 eV  dr2=1.38e-5  M=5.000 μB ∫|m|=5.015 μB
SCF converged after 12 iterations
Magnetization: 5.0000 μB (86.0000 up, 81.0000 down)
Absolute magnetization: 5.0152 μB (∫|ρ↑−ρ↓|, with the PAW one-centre terms)
E sigma→0 (E₀):  -22452.122099 eV

Our DFT code, spin-polarised r²SCAN+U with U in eV of Mn 3.08, polymorph S44, seeded moments: nominal charges (some lines and columns)
Crystal: 26 atoms, lattice volume = 332.805 Å³
Starting moments: Σ|m| = 2.85 μB on 1 of 26 sites
SCF iter   1: dr2=4.25e2  M=0.189 μB ∫|m|=0.357 μB
SCF iter   2: dr2=7.78e1  M=3.000 μB ∫|m|=3.084 μB
SCF iter   9: dr2=3.88e-3  M=5.000 μB ∫|m|=5.017 μB
SCF iter  16: F=-22452.122101 eV  dr2=5.95e-6  M=5.000 μB ∫|m|=5.015 μB
SCF converged after 16 iterations
Magnetization: 5.0000 μB (86.0000 up, 81.0000 down)
Absolute magnetization: 5.0151 μB (∫|ρ↑−ρ↓|, with the PAW one-centre terms)
E sigma→0 (E₀):  -22452.122101 eV

Our DFT code, spin-polarised r²SCAN+U with U in eV of Mn 3.08, polymorph S44, seeded moments: last state (some lines and columns)
Crystal: 26 atoms, lattice volume = 332.805 Å³
Starting moments: Σ|m| = 4.79 μB on 1 of 26 sites
SCF iter   1: dr2=4.00e2  M=0.667 μB ∫|m|=0.859 μB
SCF iter   2: dr2=2.91e1  M=5.000 μB ∫|m|=5.003 μB
SCF iter   7: dr2=1.52e-2  M=5.000 μB ∫|m|=5.016 μB
SCF iter  13: F=-22452.122101 eV  dr2=7.69e-6  M=5.000 μB ∫|m|=5.015 μB
SCF converged after 13 iterations
Magnetization: 5.0000 μB (86.0000 up, 81.0000 down)
Absolute magnetization: 5.0152 μB (∫|ρ↑−ρ↓|, with the PAW one-centre terms)
E sigma→0 (E₀):  -22452.122101 eV

Our DFT code, spin-polarised r²SCAN+U with U in eV of Mn 3.37, polymorph S5, seeded moments: free atoms (some lines and columns)
Crystal: 26 atoms, lattice volume = 321.559 Å³
Starting moments: Σ|m| = 3 μB on 1 of 26 sites
SCF iter   1: F=-22127.758999 eV  dr2=3.89e2  M=0.590 μB ∫|m|=0.627 μB
SCF iter   2: F=-22437.074496 eV  dr2=2.85e1  M=5.000 μB ∫|m|=5.005 μB
SCF iter   7: F=-22452.169033 eV  dr2=1.63e-2  M=5.000 μB ∫|m|=5.023 μB
SCF iter  12: F=-22452.172341 eV  dr2=8.91e-6  M=5.000 μB ∫|m|=5.026 μB
SCF converged after 12 iterations
Magnetization: 5.0000 μB (86.0000 up, 81.0000 down)
Absolute magnetization: 5.0269 μB (∫|ρ↑−ρ↓|, with the PAW one-centre terms)
E sigma→0 (E₀):  -22452.172341 eV

Our DFT code, spin-polarised r²SCAN+U with U in eV of Mn 3.37, polymorph S5, seeded moments: nominal charges (some lines and columns)
Crystal: 26 atoms, lattice volume = 321.559 Å³
Starting moments: Σ|m| = 2.85 μB on 1 of 26 sites
SCF iter   1: dr2=3.86e2  M=0.597 μB ∫|m|=0.689 μB
SCF iter   2: dr2=7.51e1  M=3.000 μB ∫|m|=3.104 μB
SCF iter   9: dr2=3.53e-3  M=5.000 μB ∫|m|=5.042 μB
SCF iter  16: F=-22452.172340 eV  dr2=1.42e-5  M=5.000 μB ∫|m|=5.026 μB
SCF converged after 16 iterations
Magnetization: 5.0000 μB (86.0000 up, 81.0000 down)
Absolute magnetization: 5.0268 μB (∫|ρ↑−ρ↓|, with the PAW one-centre terms)
E sigma→0 (E₀):  -22452.172340 eV

Our DFT code, spin-polarised r²SCAN+U with U in eV of Mn 3.37, polymorph S5, seeded moments: last state (some lines and columns)
Crystal: 26 atoms, lattice volume = 321.559 Å³
Starting moments: Σ|m| = 4.78 μB on 1 of 26 sites
SCF iter   1: dr2=3.54e2  M=1.007 μB ∫|m|=1.176 μB
SCF iter   2: dr2=2.70e1  M=5.000 μB ∫|m|=5.010 μB
SCF iter   7: dr2=1.29e-2  M=5.000 μB ∫|m|=5.025 μB
SCF iter  13: F=-22452.172342 eV  dr2=5.67e-6  M=5.000 μB ∫|m|=5.026 μB
SCF converged after 13 iterations
Magnetization: 5.0000 μB (86.0000 up, 81.0000 down)
Absolute magnetization: 5.0269 μB (∫|ρ↑−ρ↓|, with the PAW one-centre terms)
E sigma→0 (E₀):  -22452.172342 eV

Our DFT code, spin-polarised r²SCAN+U with U in eV of Mn 3.64, polymorph S6, seeded moments: free atoms (some lines and columns)
Crystal: 52 atoms, lattice volume = 649.897 Å³
Starting moments: Σ|m| = 6 μB on 2 of 52 sites
SCF iter   1: F=-44239.792702 eV  dr2=7.95e2  M=0.558 μB ∫|m|=0.711 μB
SCF iter   2: F=-44873.271595 eV  dr2=5.80e1  M=10.000 μB ∫|m|=10.009 μB
SCF iter   7: F=-44904.263123 eV  dr2=2.92e-2  M=10.000 μB ∫|m|=10.065 μB
SCF iter  13: F=-44904.269455 eV  dr2=4.39e-6  M=10.000 μB ∫|m|=10.070 μB
SCF converged after 13 iterations
Magnetization: 10.0000 μB (172.0000 up, 162.0000 down)
Absolute magnetization: 10.0726 μB (∫|ρ↑−ρ↓|, with the PAW one-centre terms)
E sigma→0 (E₀):  -44904.269455 eV

Our DFT code, spin-polarised r²SCAN+U with U in eV of Mn 3.64, polymorph S6, seeded moments: nominal charges (some lines and columns)
Crystal: 52 atoms, lattice volume = 649.897 Å³
Starting moments: Σ|m| = 5.7 μB on 2 of 52 sites
SCF iter   1: dr2=7.91e2  M=0.637 μB ∫|m|=0.905 μB
SCF iter   2: dr2=1.52e2  M=6.000 μB ∫|m|=6.278 μB
SCF iter   9: dr2=6.00e-3  M=10.000 μB ∫|m|=10.121 μB
SCF iter  16: F=-44904.269447 eV  dr2=4.43e-5  M=10.000 μB ∫|m|=10.070 μB
SCF converged after 16 iterations
Magnetization: 10.0000 μB (172.0000 up, 162.0000 down)
Absolute magnetization: 10.0728 μB (∫|ρ↑−ρ↓|, with the PAW one-centre terms)
E sigma→0 (E₀):  -44904.269447 eV

Our DFT code, spin-polarised r²SCAN+U with U in eV of Mn 3.64, polymorph S6, seeded moments: last state (some lines and columns)
Crystal: 52 atoms, lattice volume = 649.897 Å³
Starting moments: Σ|m| = 9.55 μB on 2 of 52 sites
SCF iter   1: dr2=7.21e2  M=1.741 μB ∫|m|=2.276 μB
SCF iter   2: dr2=5.42e1  M=10.000 μB ∫|m|=10.014 μB
SCF iter   7: dr2=2.19e-2  M=10.000 μB ∫|m|=10.067 μB
SCF iter  13: F=-44904.269455 eV  dr2=6.90e-6  M=10.000 μB ∫|m|=10.070 μB
SCF converged after 13 iterations
Magnetization: 10.0000 μB (172.0000 up, 162.0000 down)
Absolute magnetization: 10.0725 μB (∫|ρ↑−ρ↓|, with the PAW one-centre terms)
E sigma→0 (E₀):  -44904.269455 eV

Our DFT code, spin-polarised r²SCAN+U with U in eV of Mn 3.3, polymorph S7 (state F3-1), seeded moments: free atoms (some lines and columns)
Crystal: 52 atoms, lattice volume = 658.725 Å³
Starting moments: Σ|m| = 6 μB on 2 of 52 sites
SCF iter   1: F=-44236.544630 eV  dr2=7.99e2  M=0.832 μB ∫|m|=1.102 μB
SCF iter   2: F=-44873.272649 eV  dr2=5.84e1  M=10.000 μB ∫|m|=10.009 μB
SCF iter   7: F=-44904.300137 eV  dr2=3.19e-2  M=10.000 μB ∫|m|=10.040 μB
SCF iter  13: F=-44904.306577 eV  dr2=7.16e-6  M=10.000 μB ∫|m|=10.044 μB
SCF converged after 13 iterations
Magnetization: 10.0000 μB (172.0000 up, 162.0000 down)
Absolute magnetization: 10.0457 μB (∫|ρ↑−ρ↓|, with the PAW one-centre terms)
E sigma→0 (E₀):  -44904.306577 eV

Our DFT code, spin-polarised r²SCAN+U with U in eV of Mn 3.3, polymorph S7 (state F3-1), seeded moments: nominal charges (some lines and columns)
Crystal: 52 atoms, lattice volume = 658.725 Å³
Starting moments: Σ|m| = 5.7 μB on 2 of 52 sites
SCF iter   1: dr2=7.93e2  M=0.883 μB ∫|m|=1.286 μB
SCF iter   2: dr2=1.52e2  M=6.000 μB ∫|m|=6.209 μB
SCF iter   9: dr2=7.23e-3  M=10.000 μB ∫|m|=10.066 μB
SCF iter  17: F=-44904.306575 eV  dr2=1.04e-5  M=10.000 μB ∫|m|=10.044 μB
SCF converged after 17 iterations
Magnetization: 10.0000 μB (172.0000 up, 162.0000 down)
Absolute magnetization: 10.0455 μB (∫|ρ↑−ρ↓|, with the PAW one-centre terms)
E sigma→0 (E₀):  -44904.306575 eV

Our DFT code, spin-polarised r²SCAN+U with U in eV of Mn 3.3, polymorph S7 (state F3-1), seeded moments: last state (some lines and columns)
Crystal: 52 atoms, lattice volume = 658.725 Å³
Starting moments: Σ|m| = 9.57 μB on 2 of 52 sites
SCF iter   1: dr2=7.32e2  M=1.811 μB ∫|m|=2.735 μB
SCF iter   2: dr2=5.51e1  M=10.000 μB ∫|m|=10.028 μB
SCF iter   7: dr2=2.41e-2  M=10.000 μB ∫|m|=10.044 μB
SCF iter  13: F=-44904.306576 eV  dr2=1.07e-5  M=10.000 μB ∫|m|=10.044 μB
SCF converged after 13 iterations
Magnetization: 10.0000 μB (172.0000 up, 162.0000 down)
Absolute magnetization: 10.0457 μB (∫|ρ↑−ρ↓|, with the PAW one-centre terms)
E sigma→0 (E₀):  -44904.306576 eV
